# Tests for magnetic moments: SmMgScInF11

The nominal charges in SmMgScInF11 are Sm +3, Mg +2, Sc +3, In +3 and F -1.

Our DFT code, spin-polarised r²SCAN+U with U in eV of Sm 2.15 (matched to HSE06), polymorph F2 (state F2-1), seeded moments: free atoms (some lines and columns)
Crystal: 45 atoms, lattice volume = 606.647 Å³
Starting moments: Σ|m| = 15 μB on 3 of 45 sites
SCF iter   1: F=-74610.464944 eV  dr2=6.06e3  M=0.228 μB ∫|m|=2.131 μB
SCF iter   2: F=-79040.789685 eV  dr2=1.78e3  M=0.033 μB ∫|m|=0.967 μB
SCF iter  10: F=-80278.320931 eV  dr2=3.11e2  M=15.000 μB ∫|m|=15.311 μB
SCF iter  19: F=-80605.070139 eV  dr2=1.56e-7  M=5.000 μB ∫|m|=15.392 μB
SCF converged after 19 iterations
Magnetization: 5.0000 μB (193.0000 up, 188.0000 down)
Absolute magnetization: 15.3882 μB (∫|ρ↑−ρ↓|, with the PAW one-centre terms)
E sigma→0 (E₀):  -80605.070139 eV

Our DFT code, spin-polarised r²SCAN+U with U in eV of Sm 2.15 (matched to HSE06), polymorph F2 (state F2-1), seeded moments: nominal charges (some lines and columns)
Crystal: 45 atoms, lattice volume = 606.647 Å³
Starting moments: Σ|m| = 14.25 μB on 3 of 45 sites
SCF iter   1: dr2=6.06e3  M=0.216 μB ∫|m|=2.023 μB
SCF iter   2: dr2=1.78e3  M=0.032 μB ∫|m|=0.929 μB
SCF iter   9: dr2=2.62e0  M=15.000 μB ∫|m|=15.482 μB
SCF iter  17: F=-80605.070035 eV  dr2=2.11e-8  M=15.000 μB ∫|m|=15.414 μB
SCF converged after 17 iterations
Magnetization: 15.0000 μB (198.0000 up, 183.0000 down)
Absolute magnetization: 15.4090 μB (∫|ρ↑−ρ↓|, with the PAW one-centre terms)
E sigma→0 (E₀):  -80605.070035 eV

Our DFT code, spin-polarised r²SCAN+U with U in eV of Sm 2.15 (matched to HSE06), polymorph F2 (state F2-1), seeded moments: last state (some lines and columns)
Crystal: 45 atoms, lattice volume = 606.647 Å³
Starting moments: Σ|m| = 14.86 μB on 3 of 45 sites
SCF iter   1: dr2=6.07e3  M=0.225 μB ∫|m|=2.103 μB
SCF iter   2: dr2=1.78e3  M=0.041 μB ∫|m|=0.939 μB
SCF iter  13: F=-80604.755648 eV  dr2=6.00e-1  M=15.000 μB ∫|m|=15.416 μB
SCF iter  25: F=-80605.069793 eV  dr2=2.54e-6  M=15.000 μB ∫|m|=15.414 μB
SCF converged after 25 iterations
Magnetization: 15.0000 μB (198.0000 up, 183.0000 down)
Absolute magnetization: 15.4090 μB (∫|ρ↑−ρ↓|, with the PAW one-centre terms)
E sigma→0 (E₀):  -80605.069793 eV

Our DFT code, spin-polarised r²SCAN+U with U in eV of Sm 2.1 (matched to HSE06), polymorph F3 (state F3-1), seeded moments: free atoms (some lines and columns)
Crystal: 30 atoms, lattice volume = 403.825 Å³
Starting moments: Σ|m| = 10 μB on 2 of 30 sites
SCF iter   1: F=-50596.192009 eV  dr2=3.18e3  M=0.099 μB ∫|m|=1.386 μB
SCF iter   2: F=-52685.444433 eV  dr2=1.19e3  M=0.081 μB ∫|m|=0.648 μB
SCF iter  32: F=-53736.382224 eV  dr2=7.67e-6  M=10.000 μB ∫|m|=10.213 μB
SCF iter  63: F=-53736.392384 eV  dr2=9.17e-7  M=10.000 μB ∫|m|=10.214 μB
SCF converged after 63 iterations
Magnetization: 10.0000 μB (132.0000 up, 122.0000 down)
Absolute magnetization: 10.2109 μB (∫|ρ↑−ρ↓|, with the PAW one-centre terms)
E sigma→0 (E₀):  -53736.392384 eV

Our DFT code, spin-polarised r²SCAN+U with U in eV of Sm 2.1 (matched to HSE06), polymorph F3 (state F3-1), seeded moments: nominal charges (some lines and columns)
Crystal: 30 atoms, lattice volume = 403.825 Å³
Starting moments: Σ|m| = 9.5 μB on 2 of 30 sites
SCF iter   1: dr2=3.17e3  M=0.094 μB ∫|m|=1.314 μB
SCF iter   2: dr2=1.19e3  M=0.073 μB ∫|m|=0.644 μB
SCF iter   8: dr2=1.58e-2  M=10.000 μB ∫|m|=10.223 μB
SCF iter  15: F=-53736.433309 eV  dr2=1.74e-7  M=10.000 μB ∫|m|=10.221 μB
SCF converged after 15 iterations
Magnetization: 10.0000 μB (132.0000 up, 122.0000 down)
Absolute magnetization: 10.2176 μB (∫|ρ↑−ρ↓|, with the PAW one-centre terms)
E sigma→0 (E₀):  -53736.433309 eV

Our DFT code, spin-polarised r²SCAN+U with U in eV of Sm 2.1 (matched to HSE06), polymorph F3 (state F3-1), seeded moments: last state (some lines and columns)
Crystal: 30 atoms, lattice volume = 403.825 Å³
Starting moments: Σ|m| = 9.88 μB on 2 of 30 sites
SCF iter   1: dr2=3.18e3  M=0.098 μB ∫|m|=1.369 μB
SCF iter   2: dr2=1.19e3  M=0.083 μB ∫|m|=0.647 μB
SCF iter  11: F=-53736.251036 eV  dr2=3.87e-1  M=10.000 μB ∫|m|=10.230 μB
SCF iter  21: F=-53736.433280 eV  dr2=2.85e-6  M=10.000 μB ∫|m|=10.221 μB
SCF converged after 21 iterations
Magnetization: 10.0000 μB (132.0000 up, 122.0000 down)
Absolute magnetization: 10.2174 μB (∫|ρ↑−ρ↓|, with the PAW one-centre terms)
E sigma→0 (E₀):  -53736.433280 eV

Our DFT code, spin-polarised r²SCAN+U with U in eV of Sm 2.12 (matched to HSE06), polymorph S463, seeded moments: free atoms (some lines and columns)
Crystal: 60 atoms, lattice volume = 813.660 Å³
Starting moments: Σ|m| = 20 μB on 4 of 60 sites
SCF iter   1: F=-101118.574139 eV  dr2=6.44e3  M=0.229 μB ∫|m|=2.773 μB
SCF iter   2: F=-105359.917984 eV  dr2=2.39e3  M=0.133 μB ∫|m|=1.371 μB
SCF iter  12: F=-107467.982697 eV  dr2=3.56e0  M=2.000 μB ∫|m|=18.513 μB
SCF iter  23: F=-107471.048090 eV  dr2=3.63e-8  M=2.000 μB ∫|m|=18.502 μB
SCF converged after 23 iterations
Magnetization: 2.0000 μB (255.0000 up, 253.0000 down)
Absolute magnetization: 18.8683 μB (∫|ρ↑−ρ↓|, with the PAW one-centre terms)
E sigma→0 (E₀):  -107471.048090 eV

Our DFT code, spin-polarised r²SCAN+U with U in eV of Sm 2.12 (matched to HSE06), polymorph S463, seeded moments: nominal charges (some lines and columns)
Crystal: 60 atoms, lattice volume = 813.660 Å³
Starting moments: Σ|m| = 19 μB on 4 of 60 sites
SCF iter   1: dr2=6.44e3  M=0.217 μB ∫|m|=2.636 μB
SCF iter   2: dr2=2.39e3  M=0.133 μB ∫|m|=1.312 μB
SCF iter  13: F=-107470.436904 eV  dr2=1.95e0  M=20.000 μB ∫|m|=20.882 μB
SCF iter  24: F=-107472.357153 eV  dr2=2.89e-7  M=20.000 μB ∫|m|=20.452 μB
SCF converged after 24 iterations
Magnetization: 20.0000 μB (264.0000 up, 244.0000 down)
Absolute magnetization: 20.4447 μB (∫|ρ↑−ρ↓|, with the PAW one-centre terms)
E sigma→0 (E₀):  -107472.357153 eV

Our DFT code, spin-polarised r²SCAN+U with U in eV of Sm 2.12 (matched to HSE06), polymorph S463, seeded moments: last state (some lines and columns)
Crystal: 60 atoms, lattice volume = 813.660 Å³
Starting moments: Σ|m| = 19.76 μB on 4 of 60 sites
SCF iter   1: dr2=6.46e3  M=0.232 μB ∫|m|=2.768 μB
SCF iter   2: dr2=2.39e3  M=0.156 μB ∫|m|=1.279 μB
SCF iter  12: F=-107471.852627 eV  dr2=1.18e0  M=20.000 μB ∫|m|=20.485 μB
SCF iter  22: F=-107472.380632 eV  dr2=1.03e-5  M=20.000 μB ∫|m|=20.457 μB
SCF converged after 22 iterations
Magnetization: 20.0000 μB (264.0000 up, 244.0000 down)
Absolute magnetization: 20.4494 μB (∫|ρ↑−ρ↓|, with the PAW one-centre terms)
E sigma→0 (E₀):  -107472.380632 eV
